# Phonons of ZnAu in DFT: BaZn3Au5

Calculated with VASP (r²SCAN+rVV10) and phonopy.

## The displacements

| Run | Atom | Displacement (Å) | Energy above the undisplaced cell (meV) | Restoring force over displacement (eV/Å²) | Electronic steps |
| --- | --- | --- | --- | --- | --- |
| 1 | Zn 1 | 0.0200 0.0000 0.0000 | 0.69 | 5.437 | 15 |
| 2 | Au 33 | 0.0200 0.0000 0.0000 | 0.77 | 6.060 | 19 |
| 3 | Zn 1 | −0.0200 0.0000 0.0000 | 1.16 | 4.680 | 15 |
| 4 | Au 33 | −0.0200 0.0000 0.0000 | 1.57 | 6.214 | 15 |

## The run that the report quotes

```
DAV:   9    -0.186879894552E+04    0.11247E-03   -0.85059E-04 23864   0.383E-01    0.317E-01
DAV:  10    -0.186879893109E+04    0.14428E-04   -0.25235E-04 23184   0.127E-01    0.250E-01
DAV:  11    -0.186879888478E+04    0.46309E-04   -0.50674E-05 13408   0.764E-02    0.204E-01
DAV:  12    -0.186879883092E+04    0.53862E-04   -0.71114E-05 17328   0.117E-01    0.133E-01
DAV:  13    -0.186879881811E+04    0.12809E-04   -0.84548E-05 20760   0.113E-01    0.717E-02
DAV:  14    -0.186879882524E+04   -0.71336E-05   -0.30999E-05 14592   0.320E-02    0.460E-02
DAV:  15    -0.186879882427E+04    0.97248E-06   -0.16163E-06  9280   0.150E-02
   1 F= -.18687988E+04 E0= -.18687898E+04  d E =-.180708E-01
```

```
  FREE ENERGIE OF THE ION-ELECTRON SYSTEM (eV)
  ---------------------------------------------------
  free  energy   TOTEN  =     -1868.79882427 eV

  energy  without entropy=    -1868.78075345  energy(sigma->0) =    -1868.78978886
 POSITION                                       TOTAL-FORCE (eV/Angst)
 -----------------------------------------------------------------------------------
      3.27190      4.23463      0.76972         0.013845     -0.014497      0.014169
      8.27625      4.23463      0.76972         0.014830     -0.014216      0.014024
      3.27190      9.23899      0.76972         0.014056     -0.013982      0.015147
      8.27625      9.23899      0.76972         0.014261     -0.014207      0.014423
      3.27190      4.23463      5.77407         0.014479     -0.015995      0.013641
      8.27625      4.23463      5.77407         0.013769     -0.014566      0.014022
      3.27190      9.23899      5.77407         0.002031      0.005957     -0.005552
      8.27625      9.23899      5.77407         0.011742     -0.015881      0.015200
      4.23463      0.76972      3.27190        -0.051669      0.015766      0.033157
      9.23899      0.76972      3.27190        -0.052130      0.014368     -0.001414
      4.23463      5.77407      3.27190        -0.013521      0.014493      0.014666
      9.23899      5.77407      3.27190        -0.014239      0.014275      0.014526
      4.23463      0.76972      8.27625        -0.014948      0.014491      0.013432
      9.23899      0.76972      8.27625        -0.014611      0.013939      0.015460
      4.23463      5.77407      8.27625        -0.014405      0.014096      0.013837
      9.23899      5.77407      8.27625        -0.014143      0.014341      0.014615
      0.76972      3.27190      4.23463         0.013208      0.031675     -0.015849
      5.77407      3.27190      4.23463         0.013472      0.013780     -0.013914
      0.76972      8.27625      4.23463         0.011520     -0.004009     -0.013671
      5.77407      8.27625      4.23463         0.012960      0.014802     -0.014300
      0.76972      3.27190      9.23899         0.014461      0.014154     -0.014323
      5.77407      3.27190      9.23899         0.014355      0.014157     -0.014509
      0.76972      8.27625      9.23899         0.013977      0.014794     -0.014121
      5.77407      8.27625      9.23899         0.014444      0.014414     -0.014447
      1.73246      1.73246      1.73246        -0.010319     -0.013913     -0.012521
      6.73681      1.73246      1.73246        -0.012932     -0.014128     -0.014381
      1.73246      6.73681      1.73246        -0.014530     -0.014264     -0.014527
      6.73681      6.73681      1.73246        -0.014172     -0.014752     -0.014508
      1.73246      1.73246      6.73681        -0.007425     -0.014326     -0.014048
      6.73681      1.73246      6.73681        -0.011929     -0.014046     -0.014533
      1.73246      6.73681      6.73681        -0.014170     -0.014579     -0.014213
      6.73681      6.73681      6.73681        -0.014725     -0.014318     -0.014537
      1.71917      0.76301      4.24134         0.140737     -0.026612      0.027117
      6.74352      0.76301      4.24134         0.021284     -0.018941      0.019246
      1.73917      5.76736      4.24134         0.019142     -0.019123      0.018628
      6.74352      5.76736      4.24134         0.017735     -0.018380      0.019270
      1.73917      0.76301      9.24570         0.018290     -0.017965      0.018611
      6.74352      0.76301      9.24570         0.018249     -0.018873      0.018518
      1.73917      5.76736      9.24570         0.018041     -0.019034      0.018660
      6.74352      5.76736      9.24570         0.020391     -0.018672      0.018130
      0.76301      4.24134      1.73917        -0.019518      0.019029      0.018211
      5.76736      4.24134      1.73917        -0.018474      0.019210      0.017938
      0.76301      9.24570      1.73917        -0.019074      0.012881      0.010915
      5.76736      9.24570      1.73917        -0.018588      0.017836      0.018773
      0.76301      4.24134      6.74352        -0.018713      0.019466      0.019185
      5.76736      4.24134      6.74352        -0.018872      0.019177      0.018918
      0.76301      9.24570      6.74352        -0.018817      0.013873      0.024844
      5.76736      9.24570      6.74352        -0.019287      0.018536      0.018393
      4.24134      1.73917      0.76301         0.017855      0.018522     -0.017634
      9.24570      1.73917      0.76301         0.018251      0.019209     -0.020653
      4.24134      6.74352      0.76301         0.017983      0.017900     -0.018901
      9.24570      6.74352      0.76301         0.018516      0.019252     -0.018232
      4.24134      1.73917      5.76736         0.004805      0.011337     -0.029370
      9.24570      1.73917      5.76736         0.003973      0.025323     -0.007129
      4.24134      6.74352      5.76736         0.018697      0.018496     -0.018763
      9.24570      6.74352      5.76736         0.018623      0.018624     -0.019362
      3.26519      3.26519      3.26519        -0.021459     -0.029482     -0.013733
      8.26954      3.26519      3.26519        -0.020628     -0.016580     -0.019252
      3.26519      8.26954      3.26519        -0.021348     -0.008143     -0.012876
      8.26954      8.26954      3.26519        -0.020770     -0.019964     -0.018929
      3.26519      3.26519      8.26954        -0.018891     -0.018603     -0.019198
      8.26954      3.26519      8.26954        -0.018098     -0.019141     -0.018619
      3.26519      8.26954      8.26954        -0.018741     -0.018800     -0.018499
      8.26954      8.26954      8.26954        -0.018837     -0.018181     -0.019161
 -----------------------------------------------------------------------------------
    total drift:                               -0.000957      0.000083     -0.000338
```

## Frequencies at the wave vectors that the supercell holds, in THz

(0.000, 0.000, 0.500): 1.10 1.10 1.20 1.20 1.52 1.52 2.26 2.26 2.36 2.36 2.62 2.62 3.92 3.92 4.12 4.12 4.43 4.43 4.74 4.74 5.34 5.34 5.90 5.90

(0.500, 0.000, 0.500): 1.31 1.31 1.41 1.41 1.95 1.95 2.19 2.19 2.57 2.57 2.92 2.92 3.73 3.73 4.08 4.08 4.32 4.32 4.87 4.87 5.54 5.54 5.73 5.73

(0.500, 0.500, 0.500): 1.84 1.84 1.84 1.84 1.96 1.96 1.96 1.96 2.56 2.56 2.56 2.56 3.66 3.66 3.66 3.66 4.69 4.69 4.69 4.69 5.57 5.57 5.57 5.57

Further known sources of error: the mesh of k-points or wave vectors.
